# Local structure and the atoms' vibrations: Na2Cu4TeCl8, polymorph S39

The nominal charges in Na2Cu4TeCl8 are Na +1, Cu +2, Te -2 and Cl -1.

Local structure and the atoms' vibrations of polymorph S39: near contacts, from the learned potential's harmonic phonons
| Pair | Contacts in the primitive cell | Mean length (Å) | Static variance (Å²) | Thermal σ² at 20 K (Å²) | At 300 K | Range of lengths (Å) | Range of σ² at 300 K |
| --- | --- | --- | --- | --- | --- | --- | --- |
| Na–Cl from 2.71 Å | 23 | 2.817 | 0.0039 | 0.0080 | 0.0270 | 2.705 to 2.983 | 0.0158 to 0.0517 |
| Na–Cl from 3.26 Å | 2 | 3.329 | 0.0048 | 0.0164 | 0.1154 | 3.260 to 3.398 | 0.1050 to 0.1258 |
| Na–Cu | 4 | 3.465 | 0.0106 | 0.0088 | 0.0429 | 3.346 to 3.606 | 0.0366 to 0.0566 |
| Cu–Cl | 28 | 2.354 | 0.0136 | 0.0045 | 0.0180 | 2.173 to 2.712 | 0.0044 to 0.1028 |
| Te–Cl | 8 | 2.600 | 0.0100 | 0.0031 | 0.0089 | 2.468 to 2.733 | 0.0052 to 0.0142 |
| Cu–Cu from 2.65 Å | 2 | 2.670 | 0.0005 | 0.0056 | 0.0291 | 2.648 to 2.691 | 0.0225 to 0.0358 |
| Cu–Cu from 2.89 Å | 2 | 2.931 | 0.0015 | 0.0092 | 0.0729 | 2.892 to 2.970 | 0.0718 to 0.0741 |
| Cu–Te | 2 | 2.498 | 0.0000 | 0.0024 | 0.0067 | 2.492 to 2.503 | 0.0065 to 0.0068 |

The atoms' vibrations in S39, where β is the reduced partition function ratio for a nominal isotope one unit heavier than the element's mean mass
| Element | Kinetic energy at 300 K (meV) | Mean force constant (N/m) | 1000 ln β per mass unit at 300 K | At 600 K |
| --- | --- | --- | --- | --- |
| Na | 40.37 | 29 | 2.57 | 0.65 |
| Cl | 41.19 | 69 | 2.56 | 0.65 |
| Cu | 39.90 | 58 | 0.67 | 0.17 |
| Te | 40.20 | 146 | 0.43 | 0.11 |

Limits and warnings
The motion is harmonic, so the peaks are symmetric. These values have no error bar of their own.
For these phonons DFT's structure of S39 was relaxed afresh in the learned potential, which changed it by 2.1% in volume and up to 0.64 Å in an atom's place. The phonons are those of the result, which can differ from the search's structure too.
In S39 46% of the rms force at 300 K isn't harmonic, so its values at that temperature and above are rough.
No separate long-range electric term is added to the phonons, so the splitting of longitudinal from transverse optical modes is missing at Γ and rough near it.
The Na–Cu shell has no clear end, as the next distance after 3.606 Å is 3.780 Å.

Wall time and hardware
The phonons, the pair distributions and the neutron spectra together, in the learned potential, for S39 (30 atoms in the cell): 12 s on one H100 and 20 CPU cores, both shared with up to five other calculations.
